# A comparison of methods: KH2Pb2AuO4 (part 2 of 2)

The nominal charges in KH2Pb2AuO4 are K +1, H +1, Pb +2, Au +1 and O -2.

VASP's OUTCAR for polymorph S72, relaxed in r2SCAN+rVV10
  FREE ENERGIE OF THE ION-ELECTRON SYSTEM (eV)
  ---------------------------------------------------
  free  energy   TOTEN  =      -419.39392754 eV
  energy  without entropy=     -419.39392754  energy(sigma->0) =     -419.39392754
  in kB      -1.65358    -2.02637    -2.07325    -0.01547    -0.02207    -0.00896
  external pressure =       -1.92 kB  Pullay stress =        0.00 kB
 VOLUME and BASIS-vectors are now :
 -----------------------------------------------------------------------------
  energy-cutoff  :      600.00
  volume of cell :      324.30
      direct lattice vectors                 reciprocal lattice vectors
     4.784718168  0.011488011  0.003195351     0.208984727  0.002239216  0.012910539
    -0.056617366  5.621885720 -0.058591842    -0.000429756  0.177912376  0.003880730
    -0.742077757 -0.264809750 12.058047186    -0.000057469  0.000863909  0.082947604
  length of vectors
     4.784733026  5.622476107 12.083762061     0.209395111  0.177955215  0.082952123

VASP's OUTCAR for polymorph S22, relaxed in r2SCAN+D3(BJ)
  FREE ENERGIE OF THE ION-ELECTRON SYSTEM (eV)
  ---------------------------------------------------
  free  energy   TOTEN  =      -853.07814686 eV
  energy  without entropy=     -853.07814686  energy(sigma->0) =     -853.07814686
 Edisp (eV)   -3.56709
  in kB      -0.90660    -0.53256    -0.69228     0.10706     0.00940    -0.03429
  external pressure =       -0.71 kB  Pullay stress =        0.00 kB
 VOLUME and BASIS-vectors are now :
 -----------------------------------------------------------------------------
  energy-cutoff  :      600.00
  volume of cell :      645.46
      direct lattice vectors                 reciprocal lattice vectors
     5.238503140 -0.002128105 -0.004858654     0.190900769  0.002065142  0.006150101
    -0.088285350  8.173103935 -0.004045836     0.000050950  0.122353752  0.001342049
    -0.483915428 -0.165164653 15.076323400     0.000061535  0.000033500  0.066331511
  length of vectors
     5.238505825  8.173581749 15.084991905     0.191010974  0.122361122  0.066331548

VASP's OUTCAR for polymorph S22, relaxed in r2SCAN+D4
  FREE ENERGIE OF THE ION-ELECTRON SYSTEM (eV)
  ---------------------------------------------------
  free  energy   TOTEN  =      -852.13517832 eV
  energy  without entropy=     -852.13517832  energy(sigma->0) =     -852.13517832
  Edisp (eV):   -2.58820
  in kB      -1.04023    -0.71330    -0.84054     0.10254     0.05218    -0.00513
  external pressure =       -0.86 kB  Pullay stress =        0.00 kB
 VOLUME and BASIS-vectors are now :
 -----------------------------------------------------------------------------
  energy-cutoff  :      600.00
  volume of cell :      653.18
      direct lattice vectors                 reciprocal lattice vectors
     5.260632147 -0.002756365 -0.003162215     0.190095954  0.002078309  0.006057886
    -0.089627031  8.197065515  0.000280205     0.000064685  0.121995541  0.001270949
    -0.480994409 -0.157552783 15.147617544     0.000039683 -0.000001823  0.066018223
  length of vectors
     5.260633819  8.197555498 15.156071251     0.190203809  0.122002178  0.066018235

VASP's OUTCAR for polymorph S22, relaxed in r2SCAN+rVV10
  FREE ENERGIE OF THE ION-ELECTRON SYSTEM (eV)
  ---------------------------------------------------
  free  energy   TOTEN  =      -838.81809489 eV
  energy  without entropy=     -838.81809489  energy(sigma->0) =     -838.81809489
  in kB      -0.54365    -0.22477    -0.62881     0.00275    -0.10081     0.18679
  external pressure =       -0.47 kB  Pullay stress =        0.00 kB
 VOLUME and BASIS-vectors are now :
 -----------------------------------------------------------------------------
  energy-cutoff  :      600.00
  volume of cell :      640.33
      direct lattice vectors                 reciprocal lattice vectors
     5.218104207 -0.000431292 -0.005911580     0.191633295 -0.002036697 -0.006194440
     0.085247090  8.162662052 -0.046605049     0.000010790  0.122512286  0.000585950
     0.485179380 -0.071943934 15.033329657     0.000075390  0.000379001  0.066518244
  length of vectors
     5.218107573  8.163240219 15.041328915     0.191744202  0.122513688  0.066519366

VASP's OUTCAR for polymorph S245, relaxed in r2SCAN+D3(BJ)
  FREE ENERGIE OF THE ION-ELECTRON SYSTEM (eV)
  ---------------------------------------------------
  free  energy   TOTEN  =      -426.24391507 eV
  energy  without entropy=     -426.24391507  energy(sigma->0) =     -426.24391507
 Edisp (eV)   -1.70339
  in kB       0.24253     0.45999     0.30956     0.10098     0.02183    -0.10616
  external pressure =        0.34 kB  Pullay stress =        0.00 kB
 VOLUME and BASIS-vectors are now :
 -----------------------------------------------------------------------------
  energy-cutoff  :      600.00
  volume of cell :      340.37
      direct lattice vectors                 reciprocal lattice vectors
     5.248997470 -0.001277782 -0.002049285     0.190511328 -0.007389818  0.001425587
     0.215532525  5.556330506 -0.000784042     0.000028160  0.179968146 -0.040085260
     0.013500064  2.599341606 11.670101957     0.000033456  0.000010793  0.085686612
  length of vectors
     5.248998026  5.560509291 11.956087936     0.190659927  0.184378314  0.085686619

VASP's OUTCAR for polymorph S245, relaxed in r2SCAN+D4
  FREE ENERGIE OF THE ION-ELECTRON SYSTEM (eV)
  ---------------------------------------------------
  free  energy   TOTEN  =      -425.81600727 eV
  energy  without entropy=     -425.81600727  energy(sigma->0) =     -425.81600727
  Edisp (eV):   -1.25086
  in kB       0.57364     0.78544     0.59279     0.10476    -0.00324    -0.09475
  external pressure =        0.65 kB  Pullay stress =        0.00 kB
 VOLUME and BASIS-vectors are now :
 -----------------------------------------------------------------------------
  energy-cutoff  :      600.00
  volume of cell :      345.42
      direct lattice vectors                 reciprocal lattice vectors
     5.292877470 -0.007984747 -0.004442150     0.188923663 -0.007125551  0.001506902
     0.210232560  5.573865965 -0.000689266     0.000237092  0.179394807 -0.039963522
     0.004984993  2.608063008 11.707530138     0.000071697  0.000007858  0.085413331
  length of vectors
     5.292885357  5.577829327 11.994510388     0.189063996  0.183792372  0.085413362

VASP's OUTCAR for polymorph S245, relaxed in r2SCAN+rVV10
  FREE ENERGIE OF THE ION-ELECTRON SYSTEM (eV)
  ---------------------------------------------------
  free  energy   TOTEN  =      -419.10803068 eV
  energy  without entropy=     -419.10803068  energy(sigma->0) =     -419.10803068
  in kB      -0.35414    -0.07132    -0.21018     0.01252     0.00615    -0.09495
  external pressure =       -0.21 kB  Pullay stress =        0.00 kB
 VOLUME and BASIS-vectors are now :
 -----------------------------------------------------------------------------
  energy-cutoff  :      600.00
  volume of cell :      339.47
      direct lattice vectors                 reciprocal lattice vectors
     5.233925148 -0.003698998  0.004733164     0.191054461 -0.007578584  0.001524656
     0.220188614  5.550693994 -0.001059390     0.000163577  0.180143510 -0.040100078
     0.009927792  2.600862070 11.684018416    -0.000077381  0.000019404  0.085582739
  length of vectors
     5.233928595  5.555059672 11.969998680     0.191210791  0.184552776  0.085582776

VASP's OUTCAR for polymorph S311, relaxed in r2SCAN+D3(BJ)
  FREE ENERGIE OF THE ION-ELECTRON SYSTEM (eV)
  ---------------------------------------------------
  free  energy   TOTEN  =      -426.37492018 eV
  energy  without entropy=     -426.37492018  energy(sigma->0) =     -426.37492018
 Edisp (eV)   -1.82118
  in kB      -1.67584    -2.08772    -1.35438    -0.00000     0.00000     0.08153
  external pressure =       -1.71 kB  Pullay stress =        0.00 kB
 VOLUME and BASIS-vectors are now :
 -----------------------------------------------------------------------------
  energy-cutoff  :      600.00
  volume of cell :      316.05
      direct lattice vectors                 reciprocal lattice vectors
    -0.005930419  0.000000000  4.888903931     0.000050296 -0.000000000  0.204544886
     6.016077571 -5.372872324 -0.001479309     0.083110655 -0.093060093  0.000100816
     6.016077571  5.372872324 -0.001479309     0.083110655  0.093060093  0.000100816
  length of vectors
     4.888907528  8.066036731  8.066036731     0.204544892  0.124770077  0.124770077

VASP's OUTCAR for polymorph S311, relaxed in r2SCAN+D4
  FREE ENERGIE OF THE ION-ELECTRON SYSTEM (eV)
  ---------------------------------------------------
  free  energy   TOTEN  =      -425.89638593 eV
  energy  without entropy=     -425.89638593  energy(sigma->0) =     -425.89638593
  Edisp (eV):   -1.32830
  in kB      -1.50288    -1.50568    -1.17415    -0.00000     0.00000     0.01478
  external pressure =       -1.39 kB  Pullay stress =        0.00 kB
 VOLUME and BASIS-vectors are now :
 -----------------------------------------------------------------------------
  energy-cutoff  :      600.00
  volume of cell :      319.11
      direct lattice vectors                 reciprocal lattice vectors
    -0.004259231  0.000000000  4.897917833    -0.000020053 -0.000000000  0.204168373
     6.030709763 -5.401701663  0.000592312     0.082908974 -0.092563424  0.000072098
     6.030709763  5.401701663  0.000592312     0.082908974  0.092563424  0.000072098
  length of vectors
     4.897919685  8.096162143  8.096162143     0.204168374  0.124265404  0.124265404

VASP's OUTCAR for polymorph S311, relaxed in r2SCAN+rVV10
  FREE ENERGIE OF THE ION-ELECTRON SYSTEM (eV)
  ---------------------------------------------------
  free  energy   TOTEN  =      -419.27958115 eV
  energy  without entropy=     -419.27958115  energy(sigma->0) =     -419.27958115
  in kB      -1.65233    -2.25924    -1.07304     0.00000     0.00000    -0.00808
  external pressure =       -1.66 kB  Pullay stress =        0.00 kB
 VOLUME and BASIS-vectors are now :
 -----------------------------------------------------------------------------
  energy-cutoff  :      600.00
  volume of cell :      314.36
      direct lattice vectors                 reciprocal lattice vectors
    -0.036285019 -0.000000000  4.881497544    -0.001324410  0.000000000  0.204845324
     6.009830208 -5.357446709  0.038856059     0.083193028 -0.093328040  0.000618388
     6.009830208  5.357446709  0.038856059     0.083193028  0.093328040  0.000618388
  length of vectors
     4.881632399  8.051198927  8.051198927     0.204849605  0.125026338  0.125026338

VASP's OUTCAR for PbO (Pbcm), relaxed in r2SCAN+D3(BJ)
  FREE ENERGIE OF THE ION-ELECTRON SYSTEM (eV)
  ---------------------------------------------------
  free  energy   TOTEN  =     -2072.61883227 eV
  energy  without entropy=    -2072.61883227  energy(sigma->0) =    -2072.61883227
 Edisp (eV)   -7.10578
  in kB      -1.40096    -1.66249    -1.55872     0.00000     0.00000     0.00000
  external pressure =       -1.54 kB  Pullay stress =        0.00 kB
 VOLUME and BASIS-vectors are now :
 -----------------------------------------------------------------------------
  energy-cutoff  :      600.00
  volume of cell :     1291.94
      direct lattice vectors                 reciprocal lattice vectors
     5.078530640  0.000000000  0.000000000     0.196907348  0.000000000  0.000000000
     0.000000000  5.641243452  0.000000000     0.000000000  0.177265883  0.000000000
     0.000000000  0.000000000 45.095239885     0.000000000  0.000000000  0.022175290
  length of vectors
     5.078530640  5.641243452 45.095239885     0.196907348  0.177265883  0.022175290

VASP's OUTCAR for PbO (Pbcm), relaxed in r2SCAN+D4
  FREE ENERGIE OF THE ION-ELECTRON SYSTEM (eV)
  ---------------------------------------------------
  free  energy   TOTEN  =     -2071.59905000 eV
  energy  without entropy=    -2071.59905000  energy(sigma->0) =    -2071.59905000
  Edisp (eV):   -6.03166
  in kB      -1.07244    -1.34650    -1.26013     0.00000     0.00000     0.00000
  external pressure =       -1.23 kB  Pullay stress =        0.00 kB
 VOLUME and BASIS-vectors are now :
 -----------------------------------------------------------------------------
  energy-cutoff  :      600.00
  volume of cell :     1303.21
      direct lattice vectors                 reciprocal lattice vectors
     5.114217706  0.000000000  0.000000000     0.195533326  0.000000000  0.000000000
     0.000000000  5.645917309  0.000000000     0.000000000  0.177119137  0.000000000
     0.000000000  0.000000000 45.133748593     0.000000000  0.000000000  0.022156369
  length of vectors
     5.114217706  5.645917309 45.133748593     0.195533326  0.177119137  0.022156369

VASP's OUTCAR for PbO (Pbcm), relaxed in r2SCAN+rVV10
  FREE ENERGIE OF THE ION-ELECTRON SYSTEM (eV)
  ---------------------------------------------------
  free  energy   TOTEN  =     -2043.52149284 eV
  energy  without entropy=    -2043.52149284  energy(sigma->0) =    -2043.52149284
  in kB      -1.25994    -0.74684    -0.69663     0.00000     0.00000     0.00000
  external pressure =       -0.90 kB  Pullay stress =        0.00 kB
 VOLUME and BASIS-vectors are now :
 -----------------------------------------------------------------------------
  energy-cutoff  :      600.00
  volume of cell :     1275.20
      direct lattice vectors                 reciprocal lattice vectors
     5.020091292  0.000000000  0.000000000     0.199199565  0.000000000  0.000000000
     0.000000000  5.637082548  0.000000000     0.000000000  0.177396728  0.000000000
     0.000000000  0.000000000 45.062291357     0.000000000  0.000000000  0.022191504
  length of vectors
     5.020091292  5.637082548 45.062291357     0.199199565  0.177396728  0.022191504

VASP's OUTCAR for KPbO2, relaxed in r2SCAN+D3(BJ)
  FREE ENERGIE OF THE ION-ELECTRON SYSTEM (eV)
  ---------------------------------------------------
  free  energy   TOTEN  =      -329.77941683 eV
  energy  without entropy=     -329.77941683  energy(sigma->0) =     -329.77941683
 Edisp (eV)   -1.73545
  in kB      -1.05122    -1.11605    -1.18273     0.05370     0.02318     0.04003
  external pressure =       -1.12 kB  Pullay stress =        0.00 kB
 VOLUME and BASIS-vectors are now :
 -----------------------------------------------------------------------------
  energy-cutoff  :      600.00
  volume of cell :      275.86
      direct lattice vectors                 reciprocal lattice vectors
     6.366247991  0.005529852  0.001959071     0.157028890  0.043682778  0.037559666
    -1.868687504  6.718991431 -0.001764729    -0.000155595  0.148811064  0.085578417
    -0.510606324 -3.708638891  6.447969829    -0.000047752  0.000027456  0.155099584
  length of vectors
     6.366250694  6.974011898  7.455939656     0.167263224  0.171663690  0.155099594

VASP's OUTCAR for KPbO2, relaxed in r2SCAN+D4
  FREE ENERGIE OF THE ION-ELECTRON SYSTEM (eV)
  ---------------------------------------------------
  free  energy   TOTEN  =      -329.13349910 eV
  energy  without entropy=     -329.13349910  energy(sigma->0) =     -329.13349910
  Edisp (eV):   -1.07376
  in kB      -0.99532    -1.06249    -1.21031     0.10836     0.06955     0.07489
  external pressure =       -1.09 kB  Pullay stress =        0.00 kB
 VOLUME and BASIS-vectors are now :
 -----------------------------------------------------------------------------
  energy-cutoff  :      600.00
  volume of cell :      278.92
      direct lattice vectors                 reciprocal lattice vectors
     6.399577813  0.016709375  0.009293618     0.156093209  0.043289532  0.037232276
    -1.866681213  6.731751359 -0.001023520    -0.000511288  0.148420932  0.085220133
    -0.512353803 -3.715604635  6.468090650    -0.000224362 -0.000038714  0.154565119
  length of vectors
     6.399606375  6.985769546  7.476925897     0.166208652  0.171147614  0.154565287

VASP's OUTCAR for KPbO2, relaxed in r2SCAN+rVV10
  FREE ENERGIE OF THE ION-ELECTRON SYSTEM (eV)
  ---------------------------------------------------
  free  energy   TOTEN  =      -323.62200991 eV
  energy  without entropy=     -323.62200991  energy(sigma->0) =     -323.62200991
  in kB      -0.68463    -0.75609    -0.88005    -0.03017    -0.20299    -0.10455
  external pressure =       -0.77 kB  Pullay stress =        0.00 kB
 VOLUME and BASIS-vectors are now :
 -----------------------------------------------------------------------------
  energy-cutoff  :      600.00
  volume of cell :      274.86
      direct lattice vectors                 reciprocal lattice vectors
     6.351858387 -0.053193379 -0.007836872     0.157836972  0.042586625  0.037358026
    -1.814070142  6.731538980 -0.009266808     0.001353416  0.149036675  0.085357988
    -0.531189807 -3.689148409  6.449745880     0.000193727  0.000265877  0.155212901
  length of vectors
     6.352085950  6.971696593  7.449241606     0.167695416  0.171754908  0.155213249

VASP's OUTCAR for K2H6PbO6, relaxed in r2SCAN+D3(BJ)
  FREE ENERGIE OF THE ION-ELECTRON SYSTEM (eV)
  ---------------------------------------------------
  free  energy   TOTEN  =      -149.63247512 eV
  energy  without entropy=     -149.63247512  energy(sigma->0) =     -149.63247512
 Edisp (eV)   -0.85305
  in kB      -3.08238    -3.08238    -3.32313    -0.00010    -0.00000     0.00000
  external pressure =       -3.16 kB  Pullay stress =        0.00 kB
 VOLUME and BASIS-vectors are now :
 -----------------------------------------------------------------------------
  energy-cutoff  :      600.00
  volume of cell :      159.79
      direct lattice vectors                 reciprocal lattice vectors
     3.290441249  1.899737141  4.260274142     0.151955304  0.087731436  0.078242226
    -3.290441249  1.899737141  4.260274142    -0.151955304  0.087731436  0.078242226
     0.000000000 -3.799474281  4.260274142     0.000000000 -0.175462871  0.078242226
  length of vectors
     5.708409636  5.708409636  5.708409636     0.192117321  0.192117321  0.192117321

VASP's OUTCAR for K2H6PbO6, relaxed in r2SCAN+D4
  FREE ENERGIE OF THE ION-ELECTRON SYSTEM (eV)
  ---------------------------------------------------
  free  energy   TOTEN  =      -149.33824810 eV
  energy  without entropy=     -149.33824810  energy(sigma->0) =     -149.33824810
  Edisp (eV):   -0.55278
  in kB      -3.13162    -3.13162    -3.42982    -0.00010     0.00000     0.00000
  external pressure =       -3.23 kB  Pullay stress =        0.00 kB
 VOLUME and BASIS-vectors are now :
 -----------------------------------------------------------------------------
  energy-cutoff  :      600.00
  volume of cell :      161.16
      direct lattice vectors                 reciprocal lattice vectors
     3.302299011  1.906583223  4.266048162     0.151409669  0.087416413  0.078136327
    -3.302299011  1.906583223  4.266048162    -0.151409669  0.087416413  0.078136327
     0.000000000 -3.813166446  4.266048162    -0.000000000 -0.174832826  0.078136327
  length of vectors
     5.721835831  5.721835831  5.721835831     0.191498832  0.191498832  0.191498832

VASP's OUTCAR for K2H6PbO6, relaxed in r2SCAN+rVV10
  FREE ENERGIE OF THE ION-ELECTRON SYSTEM (eV)
  ---------------------------------------------------
  free  energy   TOTEN  =      -146.46017813 eV
  energy  without entropy=     -146.46017813  energy(sigma->0) =     -146.46017813
  in kB      -1.94650    -1.94650    -2.02071    -0.00010     0.00000    -0.00000
  external pressure =       -1.97 kB  Pullay stress =        0.00 kB
 VOLUME and BASIS-vectors are now :
 -----------------------------------------------------------------------------
  energy-cutoff  :      600.00
  volume of cell :      159.29
      direct lattice vectors                 reciprocal lattice vectors
     3.288478730  1.898604080  4.252241032     0.152045989  0.087783793  0.078390037
    -3.288478730  1.898604080  4.252241032    -0.152045989  0.087783793  0.078390037
    -0.000000000 -3.797208160  4.252241032     0.000000000 -0.175567585  0.078390037
  length of vectors
     5.700907261  5.700907261  5.700907261     0.192273178  0.192273178  0.192273178

VASP's OUTCAR for Au, relaxed in r2SCAN+D3(BJ)
  FREE ENERGIE OF THE ION-ELECTRON SYSTEM (eV)
  ---------------------------------------------------
  free  energy   TOTEN  =       -50.19988964 eV
  energy  without entropy=      -50.19871625  energy(sigma->0) =      -50.19930294
 Edisp (eV)   -0.31225
  in kB      -0.00348    -0.00348    -0.00348     0.00000    -0.00000    -0.00000
  external pressure =       -0.00 kB  Pullay stress =        0.00 kB
 VOLUME and BASIS-vectors are now :
 -----------------------------------------------------------------------------
  energy-cutoff  :      600.00
  volume of cell :       17.21
      direct lattice vectors                 reciprocal lattice vectors
     0.000000000  2.049154657  2.049154657    -0.244003057  0.244003057  0.244003057
     2.049154657  0.000000000  2.049154657     0.244003057 -0.244003057  0.244003057
     2.049154657  2.049154657  0.000000000     0.244003057  0.244003057 -0.244003057
  length of vectors
     2.897942307  2.897942307  2.897942307     0.422625691  0.422625691  0.422625691

VASP's OUTCAR for Au, relaxed in r2SCAN+D4
  FREE ENERGIE OF THE ION-ELECTRON SYSTEM (eV)
  ---------------------------------------------------
  free  energy   TOTEN  =       -50.11565613 eV
  energy  without entropy=      -50.11439969  energy(sigma->0) =      -50.11502791
  Edisp (eV):   -0.22613
  in kB       0.04073     0.04073     0.04073     0.00000     0.00000     0.00000
  external pressure =        0.04 kB  Pullay stress =        0.00 kB
 VOLUME and BASIS-vectors are now :
 -----------------------------------------------------------------------------
  energy-cutoff  :      600.00
  volume of cell :       17.33
      direct lattice vectors                 reciprocal lattice vectors
    -0.000000000  2.053960761  2.053960761    -0.243432109  0.243432109  0.243432109
     2.053960761  0.000000000  2.053960761     0.243432109 -0.243432109  0.243432109
     2.053960761  2.053960761  0.000000000     0.243432109  0.243432109 -0.243432109
  length of vectors
     2.904739165  2.904739165  2.904739165     0.421636781  0.421636781  0.421636781

VASP's OUTCAR for Au, relaxed in r2SCAN+rVV10
  FREE ENERGIE OF THE ION-ELECTRON SYSTEM (eV)
  ---------------------------------------------------
  free  energy   TOTEN  =       -49.42732930 eV
  energy  without entropy=      -49.42616340  energy(sigma->0) =      -49.42674635
  in kB      -0.28720    -0.28720    -0.28720    -0.00000    -0.00000     0.00000
  external pressure =       -0.29 kB  Pullay stress =        0.00 kB
 VOLUME and BASIS-vectors are now :
 -----------------------------------------------------------------------------
  energy-cutoff  :      600.00
  volume of cell :       17.27
      direct lattice vectors                 reciprocal lattice vectors
    -0.000000000  2.051378543  2.051378543    -0.243738535  0.243738535  0.243738535
     2.051378543 -0.000000000  2.051378543     0.243738535 -0.243738535  0.243738535
     2.051378543  2.051378543  0.000000000     0.243738535  0.243738535 -0.243738535
  length of vectors
     2.901087357  2.901087357  2.901087357     0.422167526  0.422167526  0.422167526

VASP's OUTCAR for KH3O2, relaxed in r2SCAN+D3(BJ)
  FREE ENERGIE OF THE ION-ELECTRON SYSTEM (eV)
  ---------------------------------------------------
  free  energy   TOTEN  =      -155.83138064 eV
  energy  without entropy=     -155.83138064  energy(sigma->0) =     -155.83138064
 Edisp (eV)   -1.09894
  in kB      -3.09354    -2.75711    -2.90395     0.00000     0.00000    -0.06350
  external pressure =       -2.92 kB  Pullay stress =        0.00 kB
 VOLUME and BASIS-vectors are now :
 -----------------------------------------------------------------------------
  energy-cutoff  :      600.00
  volume of cell :      239.46
      direct lattice vectors                 reciprocal lattice vectors
     0.000000000 -5.667962454  0.000000000     0.000000000 -0.176430244  0.000000000
    -5.775218779 -0.000000000  0.002170146    -0.173176627 -0.000000000 -0.061244784
     2.587448332  0.000000000 -7.316305872    -0.000051367 -0.000000000 -0.136699166
  length of vectors
     5.667962454  5.775219187  7.760362136     0.176430244  0.183687419  0.136699176

VASP's OUTCAR for KH3O2, relaxed in r2SCAN+D4
  FREE ENERGIE OF THE ION-ELECTRON SYSTEM (eV)
  ---------------------------------------------------
  free  energy   TOTEN  =      -155.34289090 eV
  energy  without entropy=     -155.34289090  energy(sigma->0) =     -155.34289090
  Edisp (eV):   -0.60039
  in kB      -3.69687    -4.39767    -3.83572     0.00000     0.00000     0.00224
  external pressure =       -3.98 kB  Pullay stress =        0.00 kB
 VOLUME and BASIS-vectors are now :
 -----------------------------------------------------------------------------
  energy-cutoff  :      600.00
  volume of cell :      242.42
      direct lattice vectors                 reciprocal lattice vectors
     0.000000000 -5.694559810  0.000000000     0.000000000 -0.175606198  0.000000000
    -5.794637385  0.000000000  0.003695477    -0.172612274  0.000000000 -0.061030778
     2.598070233  0.000000000 -7.348076242    -0.000086810  0.000000000 -0.136120735
  length of vectors
     5.694559810  5.794638564  7.793856131     0.175606198  0.183084006  0.136120763

VASP's OUTCAR for KH3O2, relaxed in r2SCAN+rVV10
  FREE ENERGIE OF THE ION-ELECTRON SYSTEM (eV)
  ---------------------------------------------------
  free  energy   TOTEN  =      -151.75741242 eV
  energy  without entropy=     -151.75741242  energy(sigma->0) =     -151.75741242
  in kB      -3.12907    -3.15652    -3.01323     0.00000     0.00000    -0.14523
  external pressure =       -3.10 kB  Pullay stress =        0.00 kB
 VOLUME and BASIS-vectors are now :
 -----------------------------------------------------------------------------
  energy-cutoff  :      600.00
  volume of cell :      238.65
      direct lattice vectors                 reciprocal lattice vectors
    -0.000000000 -5.670857829 -0.000000000     0.000000000 -0.176340164  0.000000000
    -5.765470939 -0.000000000  0.011424966    -0.173567190  0.000000000 -0.060971072
     2.565873588  0.000000000 -7.304307682    -0.000271484  0.000000000 -0.137000882
  length of vectors
     5.670857829  5.765482259  7.741874320     0.176340164  0.183964783  0.137001151

VASP's OUTCAR for K2Pb4O7, relaxed in r2SCAN+D3(BJ)
  FREE ENERGIE OF THE ION-ELECTRON SYSTEM (eV)
  ---------------------------------------------------
  free  energy   TOTEN  =      -602.38408392 eV
  energy  without entropy=     -602.38408392  energy(sigma->0) =     -602.38408392
 Edisp (eV)   -2.65714
  in kB      -1.74263    -1.14813    -1.18325    -0.00793     0.20248     0.03956
  external pressure =       -1.36 kB  Pullay stress =        0.00 kB
 VOLUME and BASIS-vectors are now :
 -----------------------------------------------------------------------------
  energy-cutoff  :      600.00
  volume of cell :      459.87
      direct lattice vectors                 reciprocal lattice vectors
     6.616389846  0.000308027 -0.001392126     0.151134414  0.000066565 -0.025700109
     0.000351634  7.151536106  0.020590854    -0.000012770  0.139915707 -0.029732819
     1.652730554  2.066668887  9.724551539     0.000021663 -0.000296249  0.102891783
  length of vectors
     6.616389999  7.151565758 10.078171521     0.153303983  0.143040014  0.102892212

VASP's OUTCAR for K2Pb4O7, relaxed in r2SCAN+D4
  FREE ENERGIE OF THE ION-ELECTRON SYSTEM (eV)
  ---------------------------------------------------
  free  energy   TOTEN  =      -601.66733626 eV
  energy  without entropy=     -601.66733626  energy(sigma->0) =     -601.66733626
  Edisp (eV):   -1.92224
  in kB      -1.78289    -1.25092    -1.31231    -0.00320     0.23244     0.03641
  external pressure =       -1.45 kB  Pullay stress =        0.00 kB
 VOLUME and BASIS-vectors are now :
 -----------------------------------------------------------------------------
  energy-cutoff  :      600.00
  volume of cell :      463.51
      direct lattice vectors                 reciprocal lattice vectors
     6.624717049  0.000118479 -0.001288526     0.150944864  0.000075925 -0.025591626
     0.000146406  7.167941017  0.022129331    -0.000008260  0.139601563 -0.029633382
     1.654906395  2.073380221  9.767142045     0.000019932 -0.000316284  0.102447859
  length of vectors
     6.624717175  7.167975178 10.121002147     0.153098952  0.142712066  0.102448349

VASP's OUTCAR for K2Pb4O7, relaxed in r2SCAN+rVV10
  FREE ENERGIE OF THE ION-ELECTRON SYSTEM (eV)
  ---------------------------------------------------
  free  energy   TOTEN  =      -592.13783470 eV
  energy  without entropy=     -592.13783470  energy(sigma->0) =     -592.13783470
  in kB      -0.72776    -1.34278    -1.73822    -0.18019    -0.32857     0.12199
  external pressure =       -1.27 kB  Pullay stress =        0.00 kB
 VOLUME and BASIS-vectors are now :
 -----------------------------------------------------------------------------
  energy-cutoff  :      600.00
  volume of cell :      458.22
      direct lattice vectors                 reciprocal lattice vectors
     6.609579539  0.000930102 -0.002031872     0.151303497 -0.000142917  0.025771769
    -0.000975418  7.157046320  0.045416015    -0.000010315  0.139530062  0.030316982
    -1.649703376 -2.101991605  9.673588208     0.000031829 -0.000655102  0.103237337
  length of vectors
     6.609579917  7.157190482 10.035845692     0.153482744  0.142785705  0.103239421

VASP's OUTCAR for PbO (form 2), relaxed in r2SCAN+D3(BJ)
  FREE ENERGIE OF THE ION-ELECTRON SYSTEM (eV)
  ---------------------------------------------------
  free  energy   TOTEN  =      -259.02559332 eV
  energy  without entropy=     -259.02559332  energy(sigma->0) =     -259.02559332
 Edisp (eV)   -0.91775
  in kB      -1.41235    -1.74798    -0.59532     0.00000     0.00000     0.00000
  external pressure =       -1.25 kB  Pullay stress =        0.00 kB
 VOLUME and BASIS-vectors are now :
 -----------------------------------------------------------------------------
  energy-cutoff  :      600.00
  volume of cell :      156.02
      direct lattice vectors                 reciprocal lattice vectors
     0.000000000  0.000000000 -4.717716720    -0.000000000 -0.000000000 -0.211966945
     0.000000000 -5.551174290  0.000000000    -0.000000000 -0.180142065 -0.000000000
    -5.957659992  0.000000000  0.000000000    -0.167851136 -0.000000000 -0.000000000
  length of vectors
     4.717716720  5.551174290  5.957659992     0.211966945  0.180142065  0.167851136

VASP's OUTCAR for PbO (form 2), relaxed in r2SCAN+D4
  FREE ENERGIE OF THE ION-ELECTRON SYSTEM (eV)
  ---------------------------------------------------
  free  energy   TOTEN  =      -258.89379519 eV
  energy  without entropy=     -258.89379519  energy(sigma->0) =     -258.89379519
  Edisp (eV):   -0.77802
  in kB      -2.24328    -1.90152     0.06780     0.00000     0.00000     0.00000
  external pressure =       -1.36 kB  Pullay stress =        0.00 kB
 VOLUME and BASIS-vectors are now :
 -----------------------------------------------------------------------------
  energy-cutoff  :      600.00
  volume of cell :      157.52
      direct lattice vectors                 reciprocal lattice vectors
     0.000000000  0.000000000 -4.720402567    -0.000000000 -0.000000000 -0.211846339
     0.000000000 -5.566849642  0.000000000    -0.000000000 -0.179634814 -0.000000000
    -5.994316003  0.000000000  0.000000000    -0.166824705 -0.000000000 -0.000000000
  length of vectors
     4.720402567  5.566849642  5.994316003     0.211846339  0.179634814  0.166824705

VASP's OUTCAR for PbO (form 2), relaxed in r2SCAN+rVV10
  FREE ENERGIE OF THE ION-ELECTRON SYSTEM (eV)
  ---------------------------------------------------
  free  energy   TOTEN  =      -255.41032504 eV
  energy  without entropy=     -255.41032504  energy(sigma->0) =     -255.41032504
  in kB      -1.65882    -1.09326    -0.07622     0.00000     0.00000     0.00000
  external pressure =       -0.94 kB  Pullay stress =        0.00 kB
 VOLUME and BASIS-vectors are now :
 -----------------------------------------------------------------------------
  energy-cutoff  :      600.00
  volume of cell :      154.41
      direct lattice vectors                 reciprocal lattice vectors
     0.000000000  0.000000000  4.713808241     0.000000000  0.000000000  0.212142698
     5.521484151  0.000000000  0.000000000     0.181110725  0.000000000  0.000000000
     0.000000000  5.932706280  0.000000000     0.000000000  0.168557140  0.000000000
  length of vectors
     4.713808241  5.521484151  5.932706280     0.212142698  0.181110725  0.168557140

VASP's OUTCAR for H2O gas, relaxed in r2SCAN+D3(BJ)
  FREE ENERGIE OF THE ION-ELECTRON SYSTEM (eV)
  ---------------------------------------------------
  free  energy   TOTEN  =       -15.41685027 eV
  energy  without entropy=      -15.41685027  energy(sigma->0) =      -15.41685027
 Edisp (eV)   -0.00234
  in kB      -0.06337    -0.06642    -0.07171     0.00191    -0.00067    -0.00025
  external pressure =       -0.07 kB  Pullay stress =        0.00 kB
 VOLUME and BASIS-vectors are now :
 -----------------------------------------------------------------------------
  energy-cutoff  :      600.00
  volume of cell :     1792.19
      direct lattice vectors                 reciprocal lattice vectors
    11.823070000  0.000000000  0.000000000     0.084580401 -0.000000000 -0.000000000
     0.000000000 12.208830000 -0.000000000     0.000000000  0.081907931  0.000000000
     0.000000000 -0.000000000 12.415970000     0.000000000  0.000000000  0.080541432
  length of vectors
    11.823070000 12.208830000 12.415970000     0.084580401  0.081907931  0.080541432

VASP's OUTCAR for H2O gas, relaxed in r2SCAN+D4
  FREE ENERGIE OF THE ION-ELECTRON SYSTEM (eV)
  ---------------------------------------------------
  free  energy   TOTEN  =       -15.41581503 eV
  energy  without entropy=      -15.41581503  energy(sigma->0) =      -15.41581503
  Edisp (eV):   -0.00131
  in kB      -0.06368    -0.06679    -0.07207     0.00186    -0.00067    -0.00026
  external pressure =       -0.07 kB  Pullay stress =        0.00 kB
 VOLUME and BASIS-vectors are now :
 -----------------------------------------------------------------------------
  energy-cutoff  :      600.00
  volume of cell :     1792.19
      direct lattice vectors                 reciprocal lattice vectors
    11.823070000 -0.000000000 -0.000000000     0.084580401 -0.000000000 -0.000000000
     0.000000000 12.208830000 -0.000000000     0.000000000  0.081907931  0.000000000
     0.000000000 -0.000000000 12.415970000     0.000000000  0.000000000  0.080541432
  length of vectors
    11.823070000 12.208830000 12.415970000     0.084580401  0.081907931  0.080541432

VASP's OUTCAR for H2O gas, relaxed in r2SCAN+rVV10
  FREE ENERGIE OF THE ION-ELECTRON SYSTEM (eV)
  ---------------------------------------------------
  free  energy   TOTEN  =       -15.06442050 eV
  energy  without entropy=      -15.06442050  energy(sigma->0) =      -15.06442050
  in kB      -0.05812    -0.06411    -0.06258    -0.00150    -0.00406     0.00362
  external pressure =       -0.06 kB  Pullay stress =        0.00 kB
 VOLUME and BASIS-vectors are now :
 -----------------------------------------------------------------------------
  energy-cutoff  :      600.00
  volume of cell :     1792.19
      direct lattice vectors                 reciprocal lattice vectors
    11.823070000 -0.000000000 -0.000000000     0.084580401 -0.000000000 -0.000000000
     0.000000000 12.208830000 -0.000000000     0.000000000  0.081907931  0.000000000
     0.000000000 -0.000000000 12.415970000     0.000000000  0.000000000  0.080541432
  length of vectors
    11.823070000 12.208830000 12.415970000     0.084580401  0.081907931  0.080541432
